# A search for the voltage window for S98: K2NaCa6Ta6Tl2CuO24

Its self-consistent runs, the preliminary ones and those for corrections included. Energies and band edges depend on the cutoff and k-points, and different programs and functionals share no zero
| Program | Functional | Cutoff (eV) | Cell | Å³/atom | k-points | Energy (eV) | Pressure (GPa) | Largest force (eV/Å) |
| --- | --- | --- | --- | --- | --- | --- | --- | --- |
| VASP | r2scan+rvv10 (spin) | 500 | Tl4O2 | 23.968 | 8 | −226.03587 |  | 0.0510 |
| VASP | r2scan+rvv10 | 600 | Tl4O2 | 22.494 | 8 | −226.08005 | −0.036 | 0.0064 |
| VASP | r2scan+rvv10 | 600 | Tl4O2 | 22.494 | 21 | −226.05243 | 0.114 | 0.0413 |
| VASP | r2scan+rvv10 (spin) | 500 | Ca16Ta8O36 | 12.750 | 5 | −1004.24759 |  | 0.1351 |
| VASP | r2scan+rvv10 | 600 | Ca16Ta8O36 | 12.610 | 4 | −1004.37283 | 0.014 | 0.0121 |
| VASP | r2scan+rvv10 | 600 | Ca16Ta8O36 | 12.610 | 12 | −1004.37769 | 0.016 | 0.0121 |
| VASP | r2scan+rvv10 (spin) | 500 | Tl2Cu4O4 | 15.017 | 11 | −177.37062 |  | 0.2411 |
| VASP | r2scan+rvv10 (spin) | 600 | Tl2Cu4O4 | 14.679 | 11 | −177.37450 | 0.060 | 0.0044 |
| VASP | r2scan+rvv10 (spin) | 600 | Tl2Cu4O4 | 14.679 | 42 | −177.37638 | −0.035 | 0.0053 |
| VASP | r2scan+rvv10 | 500 | Tl2Cu4O4 | 14.679 | 17 | −176.92687 |  | 0.1198 |
| VASP | r2scan+rvv10 (spin) | 500 | Tl2Cu4O4 | 14.679 | 17 | −177.39944 |  | 0.0069 |
| VASP | r2scan+rvv10 (spin) | 500 | Tl2Cu4O4 | 14.679 | 17 | −177.36654 |  | 0.0417 |
| VASP | r2scan+rvv10 (spin) | 500 | Tl4Cu8O8 | 14.679 | 14 | −354.81322 |  | 0.0878 |
| VASP | r2scan+rvv10 (spin) | 500 | Tl2Cu4O4 | 14.679 | 18 | −177.39836 |  | 0.0083 |
| VASP | r2scan+rvv10 (spin) | 500 | Tl4Cu8O8 | 14.679 | 12 | −354.79166 |  | 0.0118 |
| VASP | r2scan+rvv10 (spin) | 500 | Tl4Cu8O8 | 14.679 | 12 | −354.74129 |  | 0.0342 |
| VASP | r2scan+rvv10 (spin) | 600 | Tl4Cu8O8 | 14.679 | 24 | −354.77456 | −0.076 | 0.0884 |
| VASP | r2scan+rvv10 (spin) | 500 | K1Ta1O3 | 12.738 | 10 | −91.10489 |  | 0.0000 |
| VASP | r2scan+rvv10 | 600 | K1Ta1O3 | 12.627 | 8 | −91.10720 | 0.061 | 0.0000 |
| VASP | r2scan+rvv10 | 600 | K1Ta1O3 | 12.627 | 28 | −91.11709 | 0.030 | 0.0000 |
| VASP | r2scan+rvv10 (spin) | 500 | Na4Ta4O12 | 11.699 | 10 | −344.12343 |  | 0.0369 |
| VASP | r2scan+rvv10 | 600 | Na4Ta4O12 | 11.554 | 8 | −344.09941 | 0.116 | 0.0099 |
| VASP | r2scan+rvv10 | 600 | Na4Ta4O12 | 11.554 | 26 | −344.13750 | 0.097 | 0.0139 |
| VASP | r2scan+rvv10 (spin) | 500 | Na12Ta4O16 | 12.094 | 8 | −416.73594 |  | 0.1168 |
| VASP | r2scan+rvv10 | 600 | Na12Ta4O16 | 11.899 | 6 | −416.77790 | −0.014 | 0.0225 |
| VASP | r2scan+rvv10 | 600 | Na12Ta4O16 | 11.899 | 24 | −416.77931 | −0.016 | 0.0216 |
| VASP | r2scan+rvv10 (spin) | 500 | Na6Ca4Ta2O12 | 12.661 | 9 | −304.88634 |  | 0.0749 |
| VASP | r2scan+rvv10 | 600 | Na6Ca4Ta2O12 | 12.506 | 6 | −304.92497 | −0.013 | 0.0047 |
| VASP | r2scan+rvv10 | 600 | Na6Ca4Ta2O12 | 12.506 | 26 | −304.92561 | −0.006 | 0.0039 |
| VASP | r2scan+rvv10 (spin) | 500 | Cu2O2 | 10.677 | 42 | −35.73753 |  | 0.0055 |
| VASP | r2scan+rvv10 (spin) | 600 | Cu2O2 | 10.638 | 57 | −35.72753 | −0.049 | 0.0028 |
| VASP | r2scan+rvv10 | 500 | Cu2O2 | 10.638 | 86 | −35.61277 |  | 0.0047 |
| VASP | r2scan+rvv10 (spin) | 500 | Cu2O2 | 10.638 | 86 | −35.73979 |  | 0.0046 |
| VASP | r2scan+rvv10 (spin) | 500 | Cu2O2 | 10.638 | 86 | −35.78829 |  | 0.0045 |
| VASP | r2scan+rvv10 (spin) | 500 | Cu4O4 | 10.638 | 48 | −71.57899 |  | 0.0021 |
| VASP | r2scan+rvv10 (spin) | 500 | Cu4O4 | 10.638 | 48 | −71.57279 |  | 0.0023 |
| VASP | r2scan+rvv10 (spin) | 500 | Cu4O4 | 10.638 | 50 | −71.60525 |  | 0.1669 |
| VASP | r2scan+rvv10 (spin) | 500 | Cu2O2 | 10.638 | 95 | −35.73916 |  | 0.0037 |
| VASP | r2scan+rvv10 (spin) | 500 | Cu8O8 | 10.638 | 24 | −143.19532 |  | 0.0030 |
| VASP | r2scan+rvv10 (spin) | 500 | Cu4O4 | 10.638 | 44 | −71.63943 |  | 0.0031 |
| VASP | r2scan+rvv10 (spin) | 500 | Cu2O2 | 10.638 | 88 | −35.73871 |  | 0.0046 |
| VASP | r2scan+rvv10 (spin) | 600 | Cu4O4 | 10.656 | 21 | −71.61366 | 0.122 | 0.0061 |
| VASP | r2scan+rvv10 | 600 | Cu2O2 | 10.624 | 57 | −35.60777 | −0.077 | 0.0116 |
| VASP | r2scan+rvv10 (spin) | 600 | Cu4O4 | 10.656 | 58 | −71.61335 | −0.025 | 0.0073 |
| VASP | r2scan+rvv10 | 600 | Cu2O2 | 10.624 | 728 | −35.60752 | −0.065 | 0.0120 |
| VASP | r2scan+rvv10 (spin) | 500 | Ca10Ta8O30 | 12.393 | 4 | −858.03264 |  | 0.1322 |
| VASP | r2scan+rvv10 | 600 | Ca10Ta8O30 | 12.301 | 3 | −858.10806 | 0.037 | 0.0063 |
| VASP | r2scan+rvv10 | 600 | Ca10Ta8O30 | 12.301 | 7 | −858.11537 | 0.011 | 0.0047 |
| VASP | r2scan+rvv10 (spin) | 500 | Tl20Ta4O20 | 20.645 | 4 | −1437.42904 |  | 0.1958 |
| VASP | r2scan+rvv10 | 600 | Tl20Ta4O20 | 19.416 | 3 | −1437.75096 | 0.045 | 0.0061 |
| VASP | r2scan+rvv10 | 600 | Tl20Ta4O20 | 19.416 | 12 | −1437.76433 | −0.006 | 0.0383 |
| VASP | r2scan+rvv10 (spin) | 500 | Ca2Cu6O8 | 10.588 | 6 | −155.70255 |  | 0.0000 |
| VASP | r2scan+rvv10 (spin) | 600 | Ca2Cu6O8 | 10.516 | 8 | −155.74130 | 0.075 | 0.0000 |
| VASP | r2scan+rvv10 (spin) | 600 | Ca2Cu6O8 | 10.529 | 8 | −155.74133 | −0.113 | 0.0000 |
| VASP | r2scan+rvv10 | 500 | Ca2Cu6O8 | 10.516 | 10 | −155.71009 |  | 0.0000 |
| VASP | r2scan+rvv10 (spin) | 500 | Ca2Cu6O8 | 10.516 | 10 | −155.77975 |  | 0.0000 |
| VASP | r2scan+rvv10 (spin) | 500 | Ca2Cu6O8 | 10.516 | 19 | −155.83328 |  | 0.1565 |
| VASP | r2scan+rvv10 (spin) | 500 | Ca2Cu6O8 | 10.516 | 18 | −155.94418 |  | 0.0673 |
| VASP | r2scan+rvv10 (spin) | 500 | Ca4Cu12O16 | 10.516 | 14 | −312.07894 |  | 0.1385 |
| VASP | r2scan+rvv10 (spin) | 500 | Ca2Cu6O8 | 10.516 | 14 | −155.77015 |  | 0.0000 |
| VASP | r2scan+rvv10 (spin) | 600 | Ca4Cu12O16 | 10.546 | 6 | −312.03425 | 0.079 | 0.0325 |
| VASP | r2scan+rvv10 (spin) | 600 | Ca4Cu12O16 | 10.546 | 14 | −312.03439 | −0.037 | 0.0334 |
| VASP | r2scan+rvv10 (spin) | 500 | Ca8Ta8O28 | 12.816 | 6 | −809.16134 |  | 0.2239 |
| VASP | r2scan+rvv10 | 600 | Ca8Ta8O28 | 12.630 | 4 | −809.29240 | 0.009 | 0.0111 |
| VASP | r2scan+rvv10 | 600 | Ca8Ta8O28 | 12.630 | 18 | −809.29394 | 0.020 | 0.0137 |
